# A comparison of methods: Na13Li5Cu4Ag2Cl24

The nominal charges in Na13Li5Cu4Ag2Cl24 are Na +1, Li +1, Cu +1, Ag +1 and Cl -1.

VASP's OUTCAR for polymorph F3, relaxed in r2SCAN+D3(BJ)
  FREE ENERGIE OF THE ION-ELECTRON SYSTEM (eV)
  ---------------------------------------------------
  free  energy   TOTEN  =      -380.42434228 eV
  energy  without entropy=     -380.42434228  energy(sigma->0) =     -380.42434228
 Edisp (eV)   -5.54796
  in kB      -1.62812    -1.33637    -1.38160     0.00668     0.00277     0.02728
  external pressure =       -1.45 kB  Pullay stress =        0.00 kB
 VOLUME and BASIS-vectors are now :
 -----------------------------------------------------------------------------
  energy-cutoff  :      600.00
  volume of cell :      956.95
      direct lattice vectors                 reciprocal lattice vectors
     7.663781926  0.001212788 -0.000511243     0.130488718 -0.043254745 -0.030076922
     3.806276340 11.481809051  0.001110644    -0.000015866  0.087102568 -0.031208815
     3.798822436  3.897550278 10.875977431     0.000006135 -0.000010928  0.091947532
  length of vectors
     7.663782039 12.096267188 12.161777631     0.140722777  0.092524849  0.091947533

VASP's OUTCAR for polymorph F3, relaxed in r2SCAN+D4
  FREE ENERGIE OF THE ION-ELECTRON SYSTEM (eV)
  ---------------------------------------------------
  free  energy   TOTEN  =      -377.68357653 eV
  energy  without entropy=     -377.68357653  energy(sigma->0) =     -377.68357653
  Edisp (eV):   -2.73780
  in kB      -1.44382    -1.20305    -1.22610    -0.00273    -0.00547     0.00938
  external pressure =       -1.29 kB  Pullay stress =        0.00 kB
 VOLUME and BASIS-vectors are now :
 -----------------------------------------------------------------------------
  energy-cutoff  :      600.00
  volume of cell :      973.44
      direct lattice vectors                 reciprocal lattice vectors
     7.708131642  0.000997231 -0.001608333     0.129732453 -0.043012743 -0.029888857
     3.827969238 11.545782002 -0.000131144    -0.000017679  0.086617226 -0.031024781
     3.819139658  3.918526240 10.937848516     0.000019076 -0.000005286  0.091420891
  length of vectors
     7.708131874 12.163816447 12.230176032     0.139906930  0.092005876  0.091420893

VASP's OUTCAR for polymorph F1, relaxed in r2SCAN+D3(BJ)
  FREE ENERGIE OF THE ION-ELECTRON SYSTEM (eV)
  ---------------------------------------------------
  free  energy   TOTEN  =      -380.56368585 eV
  energy  without entropy=     -380.56368585  energy(sigma->0) =     -380.56368585
 Edisp (eV)   -5.49598
  in kB      -1.78785    -1.60144    -1.65731    -0.00253     0.05917     0.00412
  external pressure =       -1.68 kB  Pullay stress =        0.00 kB
 VOLUME and BASIS-vectors are now :
 -----------------------------------------------------------------------------
  energy-cutoff  :      600.00
  volume of cell :      968.23
      direct lattice vectors                 reciprocal lattice vectors
     7.727564460  0.006086986 -0.004697342     0.129410185  0.042926385  0.061064595
    -3.815870314 11.499290170  0.003103759    -0.000049564  0.086937043  0.031119397
    -3.846720449 -3.902162806 10.895193076     0.000055808 -0.000006259  0.091801058
  length of vectors
     7.727568285 12.115880088 12.195464933     0.149393960  0.092338880  0.091801075

VASP's OUTCAR for polymorph F1, relaxed in r2SCAN+D4
  FREE ENERGIE OF THE ION-ELECTRON SYSTEM (eV)
  ---------------------------------------------------
  free  energy   TOTEN  =      -377.84194296 eV
  energy  without entropy=     -377.84194296  energy(sigma->0) =     -377.84194296
  Edisp (eV):   -2.73230
  in kB      -1.51319    -1.26221    -1.28612     0.00205     0.01389     0.01246
  external pressure =       -1.35 kB  Pullay stress =        0.00 kB
 VOLUME and BASIS-vectors are now :
 -----------------------------------------------------------------------------
  energy-cutoff  :      600.00
  volume of cell :      982.88
      direct lattice vectors                 reciprocal lattice vectors
     7.776553586 -0.001162886 -0.001778248     0.128611964  0.042738511  0.060806373
    -3.850900449 11.571004064  0.012241940     0.000019998  0.086396831  0.030953543
    -3.863284114 -3.911652006 10.920610817     0.000020920 -0.000089891  0.091545172
  length of vectors
     7.776553876 12.194987462 12.226435546     0.148543033  0.091774367  0.091545219

VASP's OUTCAR for polymorph S2805, relaxed in r2SCAN+D3(BJ)
  FREE ENERGIE OF THE ION-ELECTRON SYSTEM (eV)
  ---------------------------------------------------
  free  energy   TOTEN  =      -380.02237644 eV
  energy  without entropy=     -380.02237644  energy(sigma->0) =     -380.02237644
 Edisp (eV)   -5.49234
  in kB      -1.33760    -1.32171    -1.38729    -0.01148    -0.01904    -0.03216
  external pressure =       -1.35 kB  Pullay stress =        0.00 kB
 VOLUME and BASIS-vectors are now :
 -----------------------------------------------------------------------------
  energy-cutoff  :      600.00
  volume of cell :      967.36
      direct lattice vectors                 reciprocal lattice vectors
     9.412036315  0.002355560  0.001203465     0.106258877 -0.036965007 -0.021056267
     3.093587579  8.892322486  0.000778098    -0.000025447  0.112467261 -0.021115405
     3.045910477  2.170991276 11.559708936    -0.000011061 -0.000003722  0.086510982
  length of vectors
     9.412036686  9.415077478 12.149800181     0.114458408  0.114432276  0.086510983

VASP's OUTCAR for polymorph S2805, relaxed in r2SCAN+D4
  FREE ENERGIE OF THE ION-ELECTRON SYSTEM (eV)
  ---------------------------------------------------
  free  energy   TOTEN  =      -377.30940915 eV
  energy  without entropy=     -377.30940915  energy(sigma->0) =     -377.30940915
  Edisp (eV):   -2.70781
  in kB      -1.22730    -1.17051    -1.27124    -0.01817    -0.04317    -0.02607
  external pressure =       -1.22 kB  Pullay stress =        0.00 kB
 VOLUME and BASIS-vectors are now :
 -----------------------------------------------------------------------------
  energy-cutoff  :      600.00
  volume of cell :      984.52
      direct lattice vectors                 reciprocal lattice vectors
     9.463530327 -0.003647794 -0.000400013     0.105653789 -0.036681350 -0.020882360
     3.104825603  8.940138103  0.004800768     0.000042225  0.111851726 -0.021034488
     3.059209661  2.187109543 11.636183243     0.000003615 -0.000047408  0.085946793
  length of vectors
     9.463531039  9.463933346 12.228776406     0.113773097  0.113812390  0.085946806

VASP's OUTCAR for AgCl, relaxed in r2SCAN+D3(BJ)
  FREE ENERGIE OF THE ION-ELECTRON SYSTEM (eV)
  ---------------------------------------------------
  free  energy   TOTEN  =       -26.8945842651 eV
  energy  without entropy=      -26.8945842651  energy(sigma->0) =      -26.89458427
 Edisp (eV)   -0.31720
  in kB      -4.82552    -4.82552    -4.82552     0.00000    -0.00000     0.00000
  external pressure =       -4.83 kB  Pullay stress =        0.00 kB
 VOLUME and BASIS-vectors are now :
 -----------------------------------------------------------------------------
  energy-cutoff  :      600.00
  volume of cell :       41.71
      direct lattice vectors                 reciprocal lattice vectors
    -0.000000000  2.752521552  2.752521552    -0.181651620  0.181651620  0.181651620
     2.752521552  0.000000000  2.752521552     0.181651620 -0.181651620  0.181651620
     2.752521552  2.752521552 -0.000000000     0.181651620  0.181651620 -0.181651620
  length of vectors
     3.892653310  3.892653310  3.892653310     0.314629836  0.314629836  0.314629836

VASP's OUTCAR for AgCl, relaxed in r2SCAN+D4
  FREE ENERGIE OF THE ION-ELECTRON SYSTEM (eV)
  ---------------------------------------------------
  free  energy   TOTEN  =       -26.8303504009 eV
  energy  without entropy=      -26.8303504009  energy(sigma->0) =      -26.83035040
  Edisp (eV):   -0.25111
  in kB      -4.78492    -4.78492    -4.78492    -0.00000     0.00000     0.00000
  external pressure =       -4.78 kB  Pullay stress =        0.00 kB
 VOLUME and BASIS-vectors are now :
 -----------------------------------------------------------------------------
  energy-cutoff  :      600.00
  volume of cell :       41.98
      direct lattice vectors                 reciprocal lattice vectors
    -0.000000000  2.758520221  2.758520221    -0.181256601  0.181256601  0.181256601
     2.758520221  0.000000000  2.758520221     0.181256601 -0.181256601  0.181256601
     2.758520221  2.758520221 -0.000000000     0.181256601  0.181256601 -0.181256601
  length of vectors
     3.901136708  3.901136708  3.901136708     0.313945643  0.313945643  0.313945643

VASP's OUTCAR for LiCl, relaxed in r2SCAN+D3(BJ)
  FREE ENERGIE OF THE ION-ELECTRON SYSTEM (eV)
  ---------------------------------------------------
  free  energy   TOTEN  =       -14.5437062108 eV
  energy  without entropy=      -14.5437062108  energy(sigma->0) =      -14.54370621
 Edisp (eV)   -0.21995
  in kB      -0.43198    -0.43198    -0.43198     0.00000     0.00000    -0.00000
  external pressure =       -0.43 kB  Pullay stress =        0.00 kB
 VOLUME and BASIS-vectors are now :
 -----------------------------------------------------------------------------
  energy-cutoff  :      600.00
  volume of cell :       32.50
      direct lattice vectors                 reciprocal lattice vectors
     0.000000000  2.532977416  2.532977416    -0.197396154  0.197396154  0.197396154
     2.532977416 -0.000000000  2.532977416     0.197396154 -0.197396154  0.197396154
     2.532977416  2.532977416 -0.000000000     0.197396154  0.197396154 -0.197396154
  length of vectors
     3.582171015  3.582171015  3.582171015     0.341900168  0.341900168  0.341900168

VASP's OUTCAR for LiCl, relaxed in r2SCAN+D4
  FREE ENERGIE OF THE ION-ELECTRON SYSTEM (eV)
  ---------------------------------------------------
  free  energy   TOTEN  =       -14.4236344069 eV
  energy  without entropy=      -14.4236344069  energy(sigma->0) =      -14.42363441
  Edisp (eV):   -0.09738
  in kB       0.04584     0.04584     0.04584     0.00000     0.00000    -0.00000
  external pressure =        0.05 kB  Pullay stress =        0.00 kB
 VOLUME and BASIS-vectors are now :
 -----------------------------------------------------------------------------
  energy-cutoff  :      600.00
  volume of cell :       33.07
      direct lattice vectors                 reciprocal lattice vectors
     0.000000000  2.547721435  2.547721435    -0.196253795  0.196253795  0.196253795
     2.547721435 -0.000000000  2.547721435     0.196253795 -0.196253795  0.196253795
     2.547721435  2.547721435 -0.000000000     0.196253795  0.196253795 -0.196253795
  length of vectors
     3.603022207  3.603022207  3.603022207     0.339921544  0.339921544  0.339921544

VASP's OUTCAR for NaCl, relaxed in r2SCAN+D3(BJ)
  FREE ENERGIE OF THE ION-ELECTRON SYSTEM (eV)
  ---------------------------------------------------
  free  energy   TOTEN  =       -14.0095634002 eV
  energy  without entropy=      -14.0095634002  energy(sigma->0) =      -14.00956340
 Edisp (eV)   -0.21570
  in kB       0.08234     0.08234     0.08234    -0.00000     0.00000     0.00000
  external pressure =        0.08 kB  Pullay stress =        0.00 kB
 VOLUME and BASIS-vectors are now :
 -----------------------------------------------------------------------------
  energy-cutoff  :      600.00
  volume of cell :       42.53
      direct lattice vectors                 reciprocal lattice vectors
     0.000000000  2.770423509  2.770423509    -0.180477822  0.180477822  0.180477822
     2.770423509  0.000000000  2.770423509     0.180477822 -0.180477822  0.180477822
     2.770423509  2.770423509  0.000000000     0.180477822  0.180477822 -0.180477822
  length of vectors
     3.917970500  3.917970500  3.917970500     0.312596757  0.312596757  0.312596757

VASP's OUTCAR for NaCl, relaxed in r2SCAN+D4
  FREE ENERGIE OF THE ION-ELECTRON SYSTEM (eV)
  ---------------------------------------------------
  free  energy   TOTEN  =       -13.8780320009 eV
  energy  without entropy=      -13.8780320009  energy(sigma->0) =      -13.87803200
  Edisp (eV):   -0.08149
  in kB      -0.00100    -0.00100    -0.00100    -0.00000    -0.00000     0.00000
  external pressure =       -0.00 kB  Pullay stress =        0.00 kB
 VOLUME and BASIS-vectors are now :
 -----------------------------------------------------------------------------
  energy-cutoff  :      600.00
  volume of cell :       43.31
      direct lattice vectors                 reciprocal lattice vectors
     0.000000000  2.787207925  2.787207925    -0.179390994  0.179390994  0.179390994
     2.787207925  0.000000000  2.787207925     0.179390994 -0.179390994  0.179390994
     2.787207925  2.787207925  0.000000000     0.179390994  0.179390994 -0.179390994
  length of vectors
     3.941707249  3.941707249  3.941707249     0.310714316  0.310714316  0.310714316

VASP's OUTCAR for CuCl, relaxed in r2SCAN+D3(BJ)
  FREE ENERGIE OF THE ION-ELECTRON SYSTEM (eV)
  ---------------------------------------------------
  free  energy   TOTEN  =       -18.2716489268 eV
  energy  without entropy=      -18.2716489268  energy(sigma->0) =      -18.27164893
 Edisp (eV)   -0.28163
  in kB      -4.72509    -4.72509    -4.72509     0.00000     0.00000     0.00000
  external pressure =       -4.73 kB  Pullay stress =        0.00 kB
 VOLUME and BASIS-vectors are now :
 -----------------------------------------------------------------------------
  energy-cutoff  :      600.00
  volume of cell :       37.54
      direct lattice vectors                 reciprocal lattice vectors
     0.000000000  2.657505960  2.657505960    -0.188146333  0.188146333  0.188146333
     2.657505960 -0.000000000  2.657505960     0.188146333 -0.188146333  0.188146333
     2.657505960  2.657505960 -0.000000000     0.188146333  0.188146333 -0.188146333
  length of vectors
     3.758280970  3.758280970  3.758280970     0.325879007  0.325879007  0.325879007

VASP's OUTCAR for CuCl, relaxed in r2SCAN+D4
  FREE ENERGIE OF THE ION-ELECTRON SYSTEM (eV)
  ---------------------------------------------------
  free  energy   TOTEN  =       -18.2177905005 eV
  energy  without entropy=      -18.2177905005  energy(sigma->0) =      -18.21779050
  Edisp (eV):   -0.22590
  in kB      -6.19177    -6.19177    -6.19177    -0.00000     0.00000    -0.00000
  external pressure =       -6.19 kB  Pullay stress =        0.00 kB
 VOLUME and BASIS-vectors are now :
 -----------------------------------------------------------------------------
  energy-cutoff  :      600.00
  volume of cell :       37.84
      direct lattice vectors                 reciprocal lattice vectors
     0.000000000  2.664557489  2.664557489    -0.187648419  0.187648419  0.187648419
     2.664557489 -0.000000000  2.664557489     0.187648419 -0.187648419  0.187648419
     2.664557489  2.664557489 -0.000000000     0.187648419  0.187648419 -0.187648419
  length of vectors
     3.768253339  3.768253339  3.768253339     0.325016596  0.325016596  0.325016596
